# A search for the whole electrode reaction for S2: Mn2NiHgO6

Its self-consistent runs, the preliminary ones and those for corrections included. Energies and band edges depend on the cutoff and k-points, and different programs and functionals share no zero
| Program | Functional | Cutoff (eV) | Cell | Å³/atom | k-points | Energy (eV) | Pressure (GPa) | Largest force (eV/Å) |
| --- | --- | --- | --- | --- | --- | --- | --- | --- |
| VASP | r2scan+rvv10 (spin) | 500 | Hg4O4 | 16.745 | 16 | −221.33204 |  | 0.0650 |
| VASP | r2scan+rvv10 | 600 | Hg4O4 | 16.084 | 10 | −221.40338 | 0.040 | 0.0021 |
| VASP | r2scan+rvv10 | 600 | Hg4O4 | 16.084 | 36 | −221.39152 | 0.082 | 0.0040 |
| VASP | r2scan+rvv10 (spin) | 500 | Mn2O4 | 9.216 | 24 | −67.52365 |  | 0.0808 |
| VASP | r2scan+rvv10 (spin) | 600 | Mn2O4 | 9.145 | 24 | −67.55967 | 0.190 | 0.0027 |
| VASP | r2scan+rvv10 (spin) | 600 | Mn2O4 | 9.145 | 84 | −67.56318 | 0.190 | 0.0009 |
| VASP | r2scan+rvv10 | 500 | Mn2O4 | 9.145 | 36 | −64.30268 |  | 0.3755 |
| VASP | r2scan+rvv10 (spin) | 500 | Mn2O4 | 9.145 | 36 | −67.52875 |  | 0.0042 |
| VASP | r2scan+rvv10 (spin) | 500 | Mn2O4 | 9.145 | 36 | −67.63208 |  | 0.0850 |
| VASP | r2scan+rvv10 (spin) | 500 | Mn4O8 | 9.145 | 20 | −135.22789 |  | 0.2880 |
| VASP | r2scan+rvv10 (spin) | 500 | Mn2O4 | 9.145 | 40 | −67.52808 |  | 0.0040 |
| VASP | r2scan+rvv10 (spin) | 500 | Mn4O8 | 9.145 | 30 | −135.19733 |  | 0.1274 |
| VASP | r2scan+rvv10 (spin) | 500 | Mn2O4 | 9.145 | 39 | −67.52843 |  | 0.0041 |
| VASP | r2scan+rvv10 (spin) | 500 | Mn4O8 | 9.145 | 26 | −135.25944 |  | 0.0904 |
| VASP | r2scan+rvv10 (spin) | 500 | Mn4O8 | 9.145 | 36 | −135.24292 |  | 0.0984 |
| VASP | r2scan+rvv10 (spin) | 500 | Mn2O4 | 9.145 | 46 | −67.52791 |  | 0.0040 |
| VASP | r2scan+rvv10 (spin) | 600 | Mn4O8 | 9.107 | 8 | −135.30202 | 0.196 | 0.0148 |
| VASP | r2scan+rvv10 (spin) | 600 | Mn2O4 | 9.145 | 84 | −67.66625 | −1.633 | 0.0807 |
| VASP | r2scan+rvv10 (spin) | 500 | Mn2Ni2O6 | 9.441 | 14 | −109.01353 |  | 0.1480 |
| VASP | r2scan+rvv10 (spin) | 600 | Mn2Ni2O6 | 9.381 | 10 | −109.10495 | 0.141 | 0.0182 |
| VASP | r2scan+rvv10 | 500 | Mn2Ni2O6 | 9.381 | 14 | −104.07040 |  | 1.0683 |
| VASP | r2scan+rvv10 (spin) | 500 | Mn2Ni2O6 | 9.381 | 14 | −109.02068 |  | 0.0218 |
| VASP | r2scan+rvv10 (spin) | 500 | Mn2Ni2O6 | 9.381 | 14 | −109.20796 |  | 0.1892 |
| VASP | r2scan+rvv10 (spin) | 500 | Mn2Ni2O6 | 9.381 | 14 | −109.45583 |  | 0.4119 |
| VASP | r2scan+rvv10 (spin) | 500 | Mn2Ni2O6 | 9.381 | 14 | −109.21088 |  | 0.2285 |
| VASP | r2scan+rvv10 (spin) | 500 | Mn4Ni4O12 | 9.381 | 8 | −218.65727 |  | 0.2835 |
| VASP | r2scan+rvv10 (spin) | 500 | Mn4Ni4O12 | 9.381 | 8 | −218.53305 |  | 0.6247 |
| VASP | r2scan+rvv10 (spin) | 500 | Mn4Ni4O12 | 9.381 | 8 | −218.24890 |  | 0.3745 |
| VASP | r2scan+rvv10 (spin) | 600 | Mn2Ni2O6 | 9.230 | 10 | −109.57738 | 0.018 | 0.0099 |
| VASP | r2scan+rvv10 (spin) | 500 | Li3Hg1 | 17.050 | 12 | −61.99606 |  | 0.0000 |
| VASP | r2scan+rvv10 | 600 | Li3Hg1 | 17.019 | 18 | −61.98620 | 0.031 | 0.0000 |
| VASP | r2scan+rvv10 | 600 | Li3Hg1 | 17.032 | 18 | −61.98630 | 0.006 | 0.0000 |
| VASP | r2scan+rvv10 | 600 | Li3Hg1 | 17.032 | 163 | −61.97760 | −0.168 | 0.0000 |
| VASP | r2scan+rvv10 (spin) | 500 | Li2O1 | 7.961 | 16 | −19.90133 |  | 0.0000 |
| VASP | r2scan+rvv10 | 600 | Li2O1 | 7.968 | 10 | −19.90801 | 0.002 | 0.0000 |
| VASP | r2scan+rvv10 | 600 | Li2O1 | 7.968 | 35 | −19.90823 | 0.003 | 0.0000 |
| VASP | r2scan+rvv10 (spin) | 500 | Mn6Ni4 | 12.978 | 12 | −147.31375 |  | 0.3533 |
| VASP | r2scan+rvv10 (spin) | 600 | Mn6Ni4 | 12.825 | 15 | −147.57937 | −0.082 | 0.0089 |
| VASP | r2scan+rvv10 (spin) | 500 | Mn6Ni4 | 12.825 | 36 | −147.44609 |  | 0.0573 |
| VASP | r2scan+rvv10 (spin) | 500 | Mn6Ni4 | 12.825 | 36 | −147.44611 |  | 0.0599 |
| VASP | r2scan+rvv10 (spin) | 500 | Mn6Ni4 | 12.825 | 36 | −146.77704 |  | 0.1262 |
| VASP | r2scan+rvv10 (spin) | 500 | Mn6Ni4 | 12.825 | 36 | −146.77782 |  | 0.3306 |
| VASP | r2scan+rvv10 (spin) | 500 | Mn12Ni8 | 12.825 | 32 | −293.63981 |  | 0.3130 |
| VASP | r2scan+rvv10 (spin) | 500 | Mn6Ni4 | 12.825 | 36 | −147.40272 |  | 0.2207 |
| VASP | r2scan+rvv10 (spin) | 500 | Mn6Ni4 | 12.825 | 36 | −146.08265 |  | 0.2460 |
| VASP | r2scan+rvv10 (spin) | 500 | Mn6Ni4 | 12.825 | 36 | −148.05175 |  | 0.2177 |
| VASP | r2scan+rvv10 (spin) | 500 | Mn6Ni4 | 12.825 | 36 | −147.45623 |  | 0.3099 |
| VASP | r2scan+rvv10 (spin) | 500 | Mn6Ni4 | 12.825 | 36 | −147.38853 |  | 0.4179 |
| VASP | r2scan+rvv10 (spin) | 500 | Mn12Ni8 | 12.825 | 32 | −292.98188 |  | 0.3942 |
| VASP | r2scan+rvv10 (spin) | 600 | Mn6Ni4 | 12.825 | 56 | −148.22912 | −0.602 | 0.2212 |
| VASP | r2scan+rvv10 (spin) | 500 | Li8Hg3 | 17.128 | 12 | −181.77611 |  | 0.1103 |
| VASP | r2scan+rvv10 | 600 | Li8Hg3 | 16.954 | 18 | −181.81777 | 0.030 | 0.0155 |
| VASP | r2scan+rvv10 | 600 | Li8Hg3 | 16.954 | 82 | −181.75270 | 0.023 | 0.0496 |
| VASP | r2scan+rvv10 (spin) | 500 | Li16O8 | 7.962 | 12 | −159.20865 |  | 0.0279 |
| VASP | r2scan+rvv10 | 600 | Li16O8 | 7.965 | 8 | −159.26018 | −0.021 | 0.0316 |
| VASP | r2scan+rvv10 | 600 | Li16O8 | 7.965 | 27 | −159.26097 | −0.023 | 0.0314 |
| VASP | r2scan+rvv10 (spin) | 500 | Mn1Ni1 | 12.388 | 19 | −29.00332 |  | 0.0000 |
| VASP | r2scan+rvv10 (spin) | 600 | Mn1Ni1 | 12.318 | 40 | −29.01651 | 0.149 | 0.0000 |
| VASP | r2scan+rvv10 (spin) | 500 | Mn1Ni1 | 12.318 | 70 | −28.98461 |  | 0.0000 |
| VASP | r2scan+rvv10 (spin) | 500 | Mn1Ni1 | 12.318 | 70 | −28.98462 |  | 0.0000 |
| VASP | r2scan+rvv10 (spin) | 500 | Mn2Ni2 | 12.318 | 35 | −57.40765 |  | 0.0000 |
| VASP | r2scan+rvv10 (spin) | 500 | Mn2Ni2 | 12.318 | 115 | −57.34603 |  | 0.0000 |
| VASP | r2scan+rvv10 (spin) | 500 | Mn1Ni1 | 12.318 | 85 | −28.98802 |  | 0.0000 |
| VASP | r2scan+rvv10 (spin) | 500 | Mn2Ni2 | 12.318 | 115 | −57.40011 |  | 0.0000 |
| VASP | r2scan+rvv10 (spin) | 500 | Mn4Ni4 | 12.318 | 60 | −114.91510 |  | 0.0614 |
| VASP | r2scan+rvv10 (spin) | 600 | Mn1Ni1 | 12.318 | 168 | −29.02098 | −0.130 | 0.0000 |
| VASP | r2scan+rvv10 (spin) | 500 | Mn1 | 11.036 | 22 | −15.58073 |  | 0.0000 |
| VASP | r2scan+rvv10 (spin) | 600 | Mn1 | 11.104 | 72 | −15.58174 | −0.119 | 0.0000 |
| VASP | r2scan+rvv10 | 500 | Mn1 | 11.104 | 120 | −15.51126 |  | 0.0000 |
| VASP | r2scan+rvv10 (spin) | 500 | Mn1 | 11.104 | 120 | −15.57607 |  | 0.0000 |
| VASP | r2scan+rvv10 (spin) | 500 | Mn2 | 11.104 | 169 | −31.43062 |  | 0.0000 |
| VASP | r2scan+rvv10 (spin) | 500 | Mn1 | 11.104 | 119 | −15.57557 |  | 0.0000 |
| VASP | r2scan+rvv10 (spin) | 500 | Mn2 | 11.104 | 175 | −31.82109 |  | 0.0000 |
| VASP | r2scan+rvv10 (spin) | 500 | Mn4 | 11.104 | 111 | −62.94160 |  | 0.7835 |
| VASP | r2scan+rvv10 (spin) | 500 | Mn1 | 11.104 | 145 | −15.57090 |  | 0.0000 |
| VASP | r2scan+rvv10 (spin) | 500 | Mn4 | 11.104 | 89 | −63.39980 |  | 0.0000 |
| VASP | r2scan+rvv10 (spin) | 500 | Mn4 | 11.104 | 282 | −63.21943 |  | 0.6362 |
| VASP | r2scan+rvv10 (spin) | 500 | Mn4 | 11.104 | 98 | −63.03994 |  | 0.3535 |
| VASP | r2scan+rvv10 (spin) | 500 | Mn1 | 12.671 | 120 | −15.63864 |  | 0.0000 |
| VASP | r2scan+rvv10 (spin) | 500 | Mn2 | 12.671 | 169 | −31.68987 |  | 0.0000 |
| VASP | r2scan+rvv10 (spin) | 500 | Mn1 | 12.671 | 119 | −15.63880 |  | 0.0000 |
| VASP | r2scan+rvv10 (spin) | 600 | Mn2 | 14.722 | 90 | −32.12108 | 0.109 | 0.0000 |
| VASP | r2scan+rvv10 (spin) | 600 | Mn2 | 14.758 | 70 | −32.12739 | −0.054 | 0.0000 |
| VASP | r2scan+rvv10 (spin) | 600 | Mn4 | 13.748 | 24 | −63.86325 | 0.020 | 0.0032 |
| VASP | r2scan+rvv10 (spin) | 600 | Mn4 | 13.599 | 20 | −63.84290 | −0.060 | 0.0069 |
| VASP | r2scan+rvv10 (spin) | 600 | Mn2 | 14.527 | 98 | −31.90369 | 0.008 | 0.0000 |
| VASP | r2scan+rvv10 (spin) | 600 | Mn2 | 14.608 | 80 | −31.90083 | −0.244 | 0.0000 |
| VASP | r2scan+rvv10 (spin) | 600 | Mn2 | 14.758 | 322 | −32.12356 | 0.070 | 0.0000 |
| VASP | r2scan+rvv10 (spin) | 500 | Mn1 | 11.036 | 120 | −15.57508 |  | 0.0000 |
| VASP | r2scan+rvv10 (spin) | 500 | Mn2 | 11.036 | 175 | −31.80678 |  | 0.0000 |
| VASP | r2scan+rvv10 (spin) | 500 | Mn1 | 11.036 | 119 | −15.57331 |  | 0.0000 |
| VASP | r2scan+rvv10 (spin) | 600 | Mn2 | 14.748 | 90 | −32.12090 | −0.001 | 0.0000 |
| VASP | r2scan+rvv10 (spin) | 600 | Mn2 | 14.764 | 70 | −32.12739 | −0.026 | 0.0000 |
| VASP | r2scan+rvv10 (spin) | 500 | Mn1 | 15.803 | 104 | −15.77836 |  | 0.0000 |
| VASP | r2scan+rvv10 (spin) | 500 | Mn2 | 15.803 | 144 | −31.95514 |  | 0.0000 |
| VASP | r2scan+rvv10 (spin) | 500 | Mn2 | 15.803 | 144 | −31.76165 |  | 0.0000 |
